# More states and competing phases in DFT: DyZnBi2Cl11

DFT here is VASP in r²SCAN+rVV10.

S121, as DFT relaxed it:
P1; a 6.291, b 11.180, c 17.695, α 74.1, β 85.1, γ 77.1
Dy 0.530 0.488 0.968
Dy 0.983 0.894 0.200
Dy 0.847 0.160 0.968
Zn 0.809 0.354 0.450
Zn 0.066 0.651 0.415
Zn 0.531 0.663 0.506
Bi 0.186 0.846 0.948
Bi 0.042 0.101 0.663
Bi 0.621 0.174 0.269
Bi 0.363 0.746 0.722
Bi 0.722 0.403 0.722
Bi 0.298 0.547 0.196
Cl 0.199 0.319 0.231
Cl 0.933 0.872 0.695
Cl 0.460 0.090 0.398
Cl 0.612 0.713 0.963
Cl 0.357 0.935 0.801
Cl 0.662 0.380 0.331
Cl 0.833 0.005 0.871
Cl 0.396 0.986 0.603
Cl 0.891 0.144 0.520
Cl 0.664 0.457 0.123
Cl 0.157 0.568 0.056
Cl 0.712 0.749 0.397
Cl 0.264 0.542 0.699
Cl 0.552 0.981 0.220
Cl 0.945 0.381 0.964
Cl 0.712 0.594 0.807
Cl 0.002 0.126 0.119
Cl 0.189 0.645 0.869
Cl 0.700 0.678 0.610
Cl 0.170 0.743 0.503
Cl 0.994 0.007 0.315
Cl 0.495 0.251 0.049
Cl 0.875 0.666 0.215
Cl 0.601 0.206 0.699
Cl 0.108 0.444 0.414
Cl 0.281 0.054 0.962
Cl 0.041 0.259 0.807
Cl 0.333 0.797 0.118
Cl 0.521 0.327 0.867
Cl 0.049 0.355 0.612
Cl 0.544 0.451 0.522
Cl 0.279 0.720 0.307
Cl 0.820 0.920 0.055
Dy has 7 or 8 Cl at 2.62–3.02 Å; Zn has 4 Cl at 2.25–2.31 Å; Bi has 5 to 7 Cl at 2.45–3.10 Å.

The relaxation of S121 on the coarser k-mesh, printed by the script:
step   energy/eV  volume/Å³  force/(eV/Å)  pressure/GPa  cycles
   1  -729.92397   1173.903        0.4588          0.59       9
   2  -729.90817    1150.57        0.4657          0.98      13
   3  -730.05938   1168.085        0.1609         0.188      13
   4  -730.07366   1167.484         0.075         0.104      13
   5  -730.08136   1166.611        0.0395         0.057      13

VASP's OSZICAR for S121, on the final 4×2×2 k-mesh:
       N       E                     dE             d eps       ncg     rms          rms(c)
DAV:   1    -0.730118610190E+03   -0.73012E+03   -0.85794E+00  8152   0.179E+01    0.459E+00
DAV:   2    -0.730081789218E+03    0.36821E-01   -0.10184E+00  9552   0.127E+01    0.285E+00
DAV:   3    -0.730088329178E+03   -0.65400E-02   -0.10797E-01 10120   0.274E+00    0.961E-01
DAV:   4    -0.730090018699E+03   -0.16895E-02   -0.23003E-02 10336   0.141E+00    0.297E-01
DAV:   5    -0.730090105747E+03   -0.87047E-04   -0.40960E-03  9944   0.561E-01    0.191E-01
DAV:   6    -0.730090167636E+03   -0.61889E-04   -0.11474E-03 10048   0.206E-01    0.730E-02
DAV:   7    -0.730090175968E+03   -0.83320E-05   -0.14512E-04  7416   0.108E-01    0.278E-02
DAV:   8    -0.730090169076E+03    0.68911E-05   -0.19622E-05  4616   0.611E-02
   1 F= -.73009017E+03 E0= -.73009017E+03  d E =-.323799E-92

S1784, as DFT relaxed it:
P1; a 6.246, b 14.698, c 17.367, α 68.8, β 88.1, γ 84.0
Dy 0.440 0.600 0.780
Dy 0.205 0.625 0.310
Dy 0.962 0.872 0.307
Dy 0.196 0.847 0.779
Zn 0.987 0.625 0.571
Zn 0.237 0.375 0.570
Zn 0.493 0.122 0.567
Zn 0.743 0.872 0.569
Bi 0.344 0.611 0.047
Bi 0.453 0.373 0.313
Bi 0.103 0.859 0.047
Bi 0.670 0.348 0.780
Bi 0.860 0.112 0.044
Bi 0.928 0.094 0.780
Bi 0.601 0.363 0.047
Bi 0.709 0.121 0.309
Cl 0.529 0.180 0.783
Cl 0.045 0.457 0.321
Cl 0.548 0.399 0.615
Cl 0.753 0.530 0.046
Cl 0.273 0.815 0.212
Cl 0.750 0.464 0.879
Cl 0.779 0.916 0.147
Cl 0.495 0.487 0.410
Cl 0.266 0.263 0.504
Cl 0.779 0.551 0.689
Cl 0.266 0.504 0.947
Cl 0.282 0.436 0.783
Cl 0.806 0.706 0.318
Cl 0.295 0.648 0.617
Cl 0.508 0.777 0.045
Cl 0.517 0.570 0.214
Cl 0.012 0.207 0.881
Cl 0.023 0.666 0.149
Cl 0.251 0.731 0.405
Cl 0.008 0.514 0.504
Cl 0.044 0.296 0.688
Cl 0.517 0.252 0.947
Cl 0.048 0.685 0.782
Cl 0.558 0.950 0.318
Cl 0.046 0.898 0.616
Cl 0.262 0.027 0.043
Cl 0.776 0.319 0.212
Cl 0.266 0.951 0.877
Cl 0.270 0.417 0.148
Cl 0.014 0.972 0.407
Cl 0.757 0.762 0.503
Cl 0.297 0.038 0.686
Cl 0.770 0.000 0.947
Cl 0.795 0.928 0.782
Cl 0.298 0.201 0.321
Cl 0.799 0.149 0.615
Cl 0.007 0.280 0.045
Cl 0.033 0.063 0.211
Cl 0.507 0.709 0.876
Cl 0.527 0.166 0.147
Cl 0.759 0.228 0.411
Cl 0.515 0.010 0.502
Cl 0.533 0.793 0.687
Cl 0.020 0.750 0.947
Dy has 7 or 8 Cl at 2.63–2.98 Å; Zn has 4 Cl at 2.21–2.40 Å; Bi has 7 or 8 Cl at 2.64–3.00 Å.

The relaxation of S1784 on the coarser k-mesh, printed by the script:
step   energy/eV  volume/Å³  force/(eV/Å)  pressure/GPa  cycles
   1   -973.0443   1474.995        0.4342         0.691       9
   2  -973.02594   1501.626        0.4306         0.399      11
   3  -973.20719   1476.764        0.1497         0.225      15
   4  -973.23481   1474.606        0.0871         0.203      12
   5  -973.24641   1472.892        0.0471         0.213      11
   6  -973.24963   1478.629        0.0228         0.132      11

VASP's OSZICAR for S1784, on the final 4×2×2 k-mesh:
       N       E                     dE             d eps       ncg     rms          rms(c)
DAV:   1    -0.973271897814E+03   -0.97327E+03   -0.11210E+01 10875   0.151E+01    0.539E+00
DAV:   2    -0.973229440856E+03    0.42457E-01   -0.10602E+00 12645   0.107E+01    0.336E+00
DAV:   3    -0.973234692349E+03   -0.52515E-02   -0.14101E-01 13845   0.295E+00    0.942E-01
DAV:   4    -0.973236124446E+03   -0.14321E-02   -0.24343E-02 13875   0.948E-01    0.358E-01
DAV:   5    -0.973236020847E+03    0.10360E-03   -0.29365E-03 13950   0.244E-01    0.200E-01
DAV:   6    -0.973236141625E+03   -0.12078E-03   -0.10486E-03 12150   0.997E-02    0.682E-02
DAV:   7    -0.973236125138E+03    0.16487E-04   -0.78303E-05  8280   0.826E-02
   1 F= -.97323613E+03 E0= -.97323613E+03  d E =-.845493-113

S1740, as DFT relaxed it:
P1; a 8.294, b 11.296, c 16.583, α 96.5, β 98.9, γ 102.0
Dy 0.847 0.527 0.306
Dy 0.302 0.201 0.567
Dy 0.603 0.776 0.306
Dy 0.057 0.449 0.567
Zn 0.946 0.388 0.045
Zn 0.697 0.636 0.042
Zn 0.451 0.886 0.044
Zn 0.195 0.135 0.046
Bi 0.810 0.903 0.828
Bi 0.088 0.273 0.303
Bi 0.551 0.950 0.567
Bi 0.554 0.152 0.836
Bi 0.346 0.024 0.304
Bi 0.807 0.698 0.566
Bi 0.303 0.399 0.831
Bi 0.059 0.650 0.835
Cl 0.710 0.243 0.999
Cl 0.378 0.642 0.830
Cl 0.039 0.630 0.467
Cl 0.116 0.675 0.662
Cl 0.917 0.570 0.112
Cl 0.164 0.518 0.295
Cl 0.294 0.194 0.927
Cl 0.483 0.705 0.568
Cl 0.246 0.167 0.731
Cl 0.058 0.051 0.202
Cl 0.118 0.089 0.404
Cl 0.461 0.493 0.999
Cl 0.130 0.891 0.828
Cl 0.279 0.386 0.471
Cl 0.354 0.429 0.662
Cl 0.164 0.318 0.111
Cl 0.920 0.766 0.298
Cl 0.546 0.944 0.926
Cl 0.230 0.958 0.567
Cl 0.499 0.917 0.732
Cl 0.325 0.798 0.207
Cl 0.377 0.836 0.402
Cl 0.212 0.744 0.999
Cl 0.874 0.146 0.828
Cl 0.526 0.143 0.468
Cl 0.599 0.187 0.662
Cl 0.417 0.067 0.112
Cl 0.672 0.017 0.296
Cl 0.797 0.695 0.926
Cl 0.985 0.210 0.567
Cl 0.752 0.666 0.732
Cl 0.570 0.560 0.210
Cl 0.626 0.591 0.402
Cl 0.961 0.993 0.996
Cl 0.625 0.393 0.830
Cl 0.786 0.888 0.466
Cl 0.866 0.937 0.666
Cl 0.671 0.818 0.111
Cl 0.416 0.269 0.294
Cl 0.044 0.444 0.927
Cl 0.736 0.456 0.568
Cl 0.999 0.416 0.731
Cl 0.803 0.313 0.205
Cl 0.866 0.344 0.403
Dy has 7 or 8 Cl at 2.65–2.91 Å; Zn has 4 Cl at 2.22–2.36 Å; Bi has 7 or 8 Cl at 2.68–3.02 Å.

The relaxation of S1740 on the coarser k-mesh, printed by the script:
step   energy/eV  volume/Å³  force/(eV/Å)  pressure/GPa  cycles
   1  -973.13844   1477.761         0.324         0.676       8
   2  -973.11551   1507.467        0.3127         0.241      19
   3  -973.26681   1484.469        0.1035         0.115      13
   4  -973.28408   1484.082        0.0654         0.094      12
   5  -973.29085   1483.871        0.0358         0.035      13

VASP's OSZICAR for S1740, on the final 3×2×2 k-mesh:
       N       E                     dE             d eps       ncg     rms          rms(c)
DAV:   1    -0.973329085700E+03   -0.97333E+03   -0.11283E+01  7245   0.156E+01    0.538E+00
DAV:   2    -0.973286731477E+03    0.42354E-01   -0.11019E+00  8430   0.110E+01    0.337E+00
DAV:   3    -0.973292364119E+03   -0.56326E-02   -0.13464E-01  9255   0.288E+00    0.959E-01
DAV:   4    -0.973293909970E+03   -0.15459E-02   -0.23577E-02  9105   0.918E-01    0.327E-01
DAV:   5    -0.973293824471E+03    0.85499E-04   -0.27306E-03  9075   0.256E-01    0.189E-01
DAV:   6    -0.973293955111E+03   -0.13064E-03   -0.11378E-03  7770   0.953E-02    0.625E-02
DAV:   7    -0.973293936352E+03    0.18759E-04   -0.10660E-04  5910   0.101E-01    0.281E-02
DAV:   8    -0.973293934815E+03    0.15370E-05   -0.50687E-05  4380   0.392E-02
   1 F= -.97329393E+03 E0= -.97329393E+03  d E =-.653734-102

S1439, as DFT relaxed it:
P1; a 6.251, b 7.703, c 32.473, α 93.5, β 90.8, γ 108.0
Dy 0.023 0.274 0.976
Dy 0.017 0.488 0.846
Dy 0.518 0.269 0.478
Dy 0.069 0.567 0.108
Zn 0.104 0.229 0.717
Zn 0.604 0.724 0.212
Zn 0.107 0.727 0.717
Zn 0.608 0.229 0.213
Bi 0.022 0.992 0.845
Bi 0.584 0.569 0.612
Bi 0.506 0.765 0.478
Bi 0.505 0.511 0.346
Bi 0.096 0.075 0.108
Bi 0.010 0.767 0.976
Bi 0.586 0.072 0.610
Bi 0.504 0.013 0.346
Cl 0.897 0.897 0.608
Cl 0.338 0.323 0.840
Cl 0.749 0.130 0.693
Cl 0.702 0.437 0.976
Cl 0.808 0.692 0.895
Cl 0.342 0.246 0.560
Cl 0.233 0.552 0.927
Cl 0.815 0.662 0.797
Cl 0.221 0.015 0.751
Cl 0.321 0.265 0.658
Cl 0.753 0.101 0.527
Cl 0.390 0.404 0.108
Cl 0.834 0.817 0.341
Cl 0.249 0.635 0.189
Cl 0.198 0.943 0.479
Cl 0.290 0.193 0.397
Cl 0.848 0.739 0.059
Cl 0.727 0.074 0.429
Cl 0.299 0.168 0.295
Cl 0.718 0.515 0.247
Cl 0.827 0.757 0.154
Cl 0.255 0.583 0.025
Cl 0.900 0.401 0.610
Cl 0.338 0.813 0.842
Cl 0.748 0.635 0.694
Cl 0.704 0.947 0.977
Cl 0.807 0.203 0.895
Cl 0.342 0.746 0.560
Cl 0.235 0.075 0.928
Cl 0.814 0.188 0.796
Cl 0.231 0.518 0.750
Cl 0.318 0.768 0.657
Cl 0.751 0.579 0.526
Cl 0.391 0.892 0.106
Cl 0.835 0.317 0.339
Cl 0.247 0.132 0.191
Cl 0.198 0.435 0.479
Cl 0.292 0.693 0.396
Cl 0.848 0.260 0.059
Cl 0.726 0.549 0.429
Cl 0.301 0.672 0.295
Cl 0.723 0.014 0.245
Cl 0.825 0.279 0.154
Cl 0.254 0.104 0.025
Dy has 7 or 8 Cl at 2.68–2.96 Å; Zn has 4 Cl at 2.21–2.35 Å; Bi has 7 or 8 Cl at 2.62–3.01 Å.

The relaxation of S1439 on the coarser k-mesh, printed by the script:
step   energy/eV  volume/Å³  force/(eV/Å)  pressure/GPa  cycles
   1  -973.12387   1481.958        0.5617         0.715       8
   2  -973.10695   1508.863        0.5631         0.433      11
   3  -973.28384   1484.966        0.1796         0.215      12
   4   -973.2995   1478.327        0.0845         0.205      11
   5   -973.3072   1483.266        0.0329         0.081      15

VASP's OSZICAR for S1439, on the final 4×3×1 k-mesh:
       N       E                     dE             d eps       ncg     rms          rms(c)
DAV:   1    -0.973387430170E+03   -0.97339E+03   -0.11131E+01  6375   0.155E+01    0.538E+00
DAV:   2    -0.973342666636E+03    0.44764E-01   -0.11101E+00  7305   0.108E+01    0.334E+00
DAV:   3    -0.973348191629E+03   -0.55250E-02   -0.14096E-01  8220   0.299E+00    0.927E-01
DAV:   4    -0.973349382677E+03   -0.11910E-02   -0.23472E-02  8160   0.952E-01    0.341E-01
DAV:   5    -0.973349296970E+03    0.85707E-04   -0.30227E-03  7965   0.231E-01    0.178E-01
DAV:   6    -0.973349413676E+03   -0.11671E-03   -0.93668E-04  7005   0.869E-02    0.649E-02
DAV:   7    -0.973349400574E+03    0.13103E-04   -0.65703E-05  4575   0.825E-02
   1 F= -.97334940E+03 E0= -.97334940E+03  d E =-.235541-130

S469, as DFT relaxed it:
P1; a 8.584, b 13.758, c 14.317, α 89.9, β 73.0, γ 89.8
Dy 0.498 0.562 0.115
Dy 0.510 0.064 0.896
Dy 0.987 0.993 0.943
Dy 0.517 0.577 0.609
Zn 0.383 0.651 0.860
Zn 0.626 0.148 0.149
Zn 0.385 0.639 0.364
Zn 0.616 0.140 0.650
Bi 0.024 0.496 0.069
Bi 0.858 0.320 0.853
Bi 0.150 0.821 0.155
Bi 0.482 0.076 0.402
Bi 0.027 0.505 0.595
Bi 0.792 0.358 0.403
Bi 0.210 0.859 0.615
Bi 0.971 0.002 0.421
Cl 0.475 0.185 0.046
Cl 0.572 0.000 0.225
Cl 0.432 0.503 0.786
Cl 0.530 0.685 0.967
Cl 0.435 0.737 0.226
Cl 0.349 0.438 0.029
Cl 0.662 0.942 0.982
Cl 0.565 0.239 0.788
Cl 0.175 0.994 0.205
Cl 0.284 0.916 0.960
Cl 0.715 0.415 0.051
Cl 0.838 0.498 0.806
Cl 0.850 0.102 0.829
Cl 0.904 0.867 0.095
Cl 0.106 0.357 0.910
Cl 0.156 0.599 0.187
Cl 0.781 0.625 0.142
Cl 0.893 0.146 0.066
Cl 0.118 0.657 0.949
Cl 0.222 0.120 0.870
Cl 0.958 0.358 0.211
Cl 0.039 0.859 0.805
Cl 0.501 0.216 0.546
Cl 0.561 0.991 0.722
Cl 0.448 0.491 0.291
Cl 0.500 0.709 0.472
Cl 0.457 0.750 0.726
Cl 0.360 0.450 0.532
Cl 0.647 0.943 0.482
Cl 0.548 0.249 0.281
Cl 0.238 0.039 0.621
Cl 0.291 0.903 0.416
Cl 0.709 0.407 0.599
Cl 0.761 0.539 0.397
Cl 0.832 0.129 0.333
Cl 0.930 0.873 0.592
Cl 0.072 0.374 0.424
Cl 0.175 0.631 0.677
Cl 0.795 0.642 0.628
Cl 0.884 0.133 0.567
Cl 0.117 0.635 0.445
Cl 0.200 0.143 0.380
Cl 0.052 0.305 0.682
Cl 0.949 0.805 0.324
Dy has 7 Cl at 2.61–2.90 Å; Zn has 4 Cl at 2.25–2.33 Å; Bi has 4 to 8 Cl at 2.50–3.08 Å.

The relaxation of S469 on the coarser k-mesh, printed by the script:
step   energy/eV  volume/Å³  force/(eV/Å)  pressure/GPa  cycles
   1  -972.78085   1632.524        0.5096         0.566       9
   2  -972.75528   1600.079        0.5145         1.001      11
   3  -972.93494   1625.568        0.1568         0.178      15
   4  -972.95312   1622.859        0.0648         0.095      14
   5  -972.96456   1619.839        0.0635         0.029      14
   6   -972.9714   1618.228        0.0439         0.037      13
   7  -972.97413   1615.544        0.0881         0.074      13
   8  -972.97571    1617.17        0.0378         0.069      13

VASP's OSZICAR for S469, on the final 3×2×2 k-mesh:
       N       E                     dE             d eps       ncg     rms          rms(c)
DAV:   1    -0.973029827873E+03   -0.97303E+03   -0.11005E+01  7245   0.151E+01    0.535E+00
DAV:   2    -0.973001158630E+03    0.28669E-01   -0.11119E+00  8715   0.109E+01    0.334E+00
DAV:   3    -0.973007810780E+03   -0.66522E-02   -0.13233E-01  9315   0.289E+00    0.101E+00
DAV:   4    -0.973009723684E+03   -0.19129E-02   -0.24975E-02  9150   0.971E-01    0.333E-01
DAV:   5    -0.973009593406E+03    0.13028E-03   -0.29074E-03  8805   0.256E-01    0.204E-01
DAV:   6    -0.973009714889E+03   -0.12148E-03   -0.12033E-03  7920   0.964E-02    0.689E-02
DAV:   7    -0.973009708196E+03    0.66931E-05   -0.85853E-05  5415   0.980E-02
   1 F= -.97300971E+03 E0= -.97300971E+03  d E =-.545228E-32

S578, as DFT relaxed it:
P1; a 6.894, b 9.925, c 18.082, α 93.0, β 96.8, γ 98.9
Dy 0.733 0.192 0.604
Dy 0.056 0.228 0.094
Dy 0.080 0.874 0.937
Zn 0.959 0.971 0.719
Zn 0.600 0.377 0.436
Zn 0.262 0.644 0.054
Bi 0.280 0.502 0.575
Bi 0.775 0.578 0.765
Bi 0.855 0.931 0.246
Bi 0.374 0.909 0.411
Bi 0.362 0.521 0.266
Bi 0.601 0.236 0.903
Cl 0.080 0.096 0.628
Cl 0.628 0.559 0.527
Cl 0.727 0.800 0.846
Cl 0.656 0.942 0.531
Cl 0.663 0.045 0.722
Cl 0.928 0.752 0.672
Cl 0.991 0.417 0.675
Cl 0.188 0.020 0.822
Cl 0.154 0.699 0.507
Cl 0.503 0.337 0.675
Cl 0.421 0.671 0.686
Cl 0.713 0.438 0.330
Cl 0.136 0.983 0.164
Cl 0.415 0.204 0.498
Cl 0.390 0.296 0.188
Cl 0.244 0.414 0.384
Cl 0.542 0.066 0.324
Cl 0.607 0.748 0.368
Cl 0.899 0.298 0.490
Cl 0.755 0.134 0.173
Cl 0.112 0.743 0.301
Cl 0.046 0.071 0.357
Cl 0.424 0.795 0.983
Cl 0.910 0.316 0.848
Cl 0.010 0.459 0.180
Cl 0.118 0.650 0.847
Cl 0.955 0.708 0.036
Cl 0.237 0.423 0.015
Cl 0.308 0.102 0.012
Cl 0.491 0.700 0.160
Cl 0.485 0.456 0.863
Cl 0.832 0.043 0.984
Cl 0.737 0.355 0.029
Dy has 7 or 8 Cl at 2.65–2.90 Å; Zn has 4 or 5 Cl at 2.24–2.60 Å; Bi has 3 to 7 Cl at 2.49–3.08 Å.

The relaxation of S578 on the coarser k-mesh, printed by the script:
step   energy/eV  volume/Å³  force/(eV/Å)  pressure/GPa  cycles
   1   -729.4706   1215.263        0.4492         0.604       9
   2  -729.45205   1191.103        0.4631         1.034      12
   3  -729.58752   1209.646        0.1064         0.151      14
   4  -729.59107   1210.477        0.0862         0.041      15
   5  -729.59651   1210.547        0.0399         0.068      13

VASP's OSZICAR for S578, on the final 4×3×2 k-mesh:
       N       E                     dE             d eps       ncg     rms          rms(c)
DAV:   1    -0.729620828434E+03   -0.72962E+03   -0.85332E+00  9560   0.162E+01    0.458E+00
DAV:   2    -0.729596628722E+03    0.24200E-01   -0.95604E-01 11056   0.119E+01    0.284E+00
DAV:   3    -0.729602851186E+03   -0.62225E-02   -0.10374E-01 12104   0.295E+00    0.926E-01
DAV:   4    -0.729604974100E+03   -0.21229E-02   -0.24290E-02 12016   0.102E+00    0.306E-01
DAV:   5    -0.729604853277E+03    0.12082E-03   -0.24849E-03 11264   0.342E-01    0.207E-01
DAV:   6    -0.729604937754E+03   -0.84477E-04   -0.14094E-03 11584   0.165E-01    0.643E-02
DAV:   7    -0.729604920034E+03    0.17720E-04   -0.22303E-04  9576   0.174E-01    0.372E-02
DAV:   8    -0.729604921832E+03   -0.17981E-05   -0.44394E-05  6304   0.508E-02
   1 F= -.72960492E+03 E0= -.72960492E+03  d E =-.136293E-54

S302, as DFT relaxed it:
P1; a 7.655, b 14.746, c 15.201, α 109.2, β 93.0, γ 101.0
Dy 0.733 0.563 0.722
Dy 0.615 0.804 0.978
Dy 0.494 0.063 0.221
Dy 0.854 0.304 0.480
Zn 0.665 0.576 0.343
Zn 0.684 0.791 0.357
Zn 0.167 0.576 0.343
Zn 0.183 0.791 0.357
Bi 0.393 0.308 0.980
Bi 0.455 0.058 0.720
Bi 0.990 0.067 0.217
Bi 0.358 0.300 0.483
Bi 0.893 0.309 0.980
Bi 0.235 0.567 0.720
Bi 0.113 0.800 0.981
Bi 0.956 0.058 0.720
Cl 0.919 0.956 0.018
Cl 0.543 0.153 0.932
Cl 0.637 0.647 0.231
Cl 0.273 0.148 0.149
Cl 0.821 0.770 0.835
Cl 0.429 0.411 0.682
Cl 0.840 0.724 0.056
Cl 0.381 0.488 0.340
Cl 0.644 0.409 0.919
Cl 0.527 0.597 0.866
Cl 0.633 0.365 0.124
Cl 0.676 0.455 0.523
Cl 0.712 0.720 0.470
Cl 0.304 0.213 0.768
Cl 0.508 0.642 0.645
Cl 0.587 0.271 0.336
Cl 0.672 0.912 0.177
Cl 0.586 0.217 0.553
Cl 0.704 0.958 0.782
Cl 0.468 0.879 0.364
Cl 0.279 0.095 0.364
Cl 0.214 0.001 0.576
Cl 0.440 0.956 0.018
Cl 0.044 0.153 0.932
Cl 0.141 0.647 0.230
Cl 0.762 0.150 0.148
Cl 0.344 0.770 0.835
Cl 0.908 0.411 0.683
Cl 0.344 0.717 0.048
Cl 0.881 0.488 0.337
Cl 0.143 0.409 0.919
Cl 0.004 0.597 0.866
Cl 0.135 0.366 0.124
Cl 0.154 0.454 0.522
Cl 0.208 0.720 0.470
Cl 0.805 0.213 0.769
Cl 0.004 0.650 0.652
Cl 0.069 0.272 0.337
Cl 0.194 0.913 0.178
Cl 0.075 0.219 0.552
Cl 0.205 0.957 0.782
Cl 0.968 0.879 0.360
Cl 0.761 0.096 0.364
Cl 0.715 0.002 0.576
Dy has 8 Cl at 2.67–2.93 Å; Zn has 4 Cl at 2.28–2.30 Å; Bi has 7 or 8 Cl at 2.59–3.06 Å.

The relaxation of S302 on the coarser k-mesh, printed by the script:
step   energy/eV  volume/Å³  force/(eV/Å)  pressure/GPa  cycles
   1   -973.0413   1577.652        0.5418         0.639      11
   2  -973.02366   1603.899        0.5393         0.309      14
   3  -973.23278   1580.484        0.1571         0.185      13
   4  -973.25289    1580.27        0.0752         0.087      13
   5  -973.25912    1578.66        0.0284          0.05      13

VASP's OSZICAR for S302, on the final 3×2×2 k-mesh:
       N       E                     dE             d eps       ncg     rms          rms(c)
DAV:   1    -0.973313415019E+03   -0.97331E+03   -0.11172E+01  7155   0.156E+01    0.539E+00
DAV:   2    -0.973278554892E+03    0.34860E-01   -0.11595E+00  8385   0.103E+01    0.338E+00
DAV:   3    -0.973285134014E+03   -0.65791E-02   -0.13232E-01  9135   0.260E+00    0.981E-01
DAV:   4    -0.973286109890E+03   -0.97588E-03   -0.22259E-02  9165   0.915E-01    0.333E-01
DAV:   5    -0.973286193017E+03   -0.83127E-04   -0.43005E-03  9345   0.245E-01    0.187E-01
DAV:   6    -0.973286215174E+03   -0.22157E-04   -0.65393E-04  7980   0.116E-01    0.805E-02
DAV:   7    -0.973286170753E+03    0.44421E-04   -0.52774E-05  4950   0.726E-02    0.167E-02
DAV:   8    -0.973286158432E+03    0.12321E-04   -0.12918E-04  6705   0.336E-02
   1 F= -.97328616E+03 E0= -.97328616E+03  d E =-.210235-155

DyBiCl6, as DFT relaxed it:
C2; a 6.906, b 11.933, c 6.325, α 90.0, β 111.1, γ 90.0
Dy 2a 0.500 0.334 0.000
Bi 2a 0.500 0.666 0.000
Cl 4c 0.763 0.827 0.247
Cl 4c 0.751 0.178 0.250
Cl 4c 0.227 0.995 0.257
Dy has 6 Cl at 2.64 Å; Bi has 6 Cl at 2.72 Å.

The relaxation of DyBiCl6 on the coarser k-mesh, printed by the script:
step   energy/eV  volume/Å³  force/(eV/Å)  pressure/GPa  cycles
   1  -139.34919    260.838        0.3186          0.75       8
   2  -139.36644    255.647        0.3249         0.906      10
   3  -139.41387    246.558        0.1738         0.547      10
   4  -139.42572     242.03        0.0074         0.095      10
   5  -139.42582     243.09        0.0083          0.03      13

VASP's OSZICAR for DyBiCl6, on the final 4×4×4 k-mesh:
       N       E                     dE             d eps       ncg     rms          rms(c)
DAV:   1    -0.139424685563E+03   -0.13942E+03   -0.14678E+00  2736   0.107E+01    0.226E+00
DAV:   2    -0.139425897580E+03   -0.12120E-02   -0.62149E-02  3464   0.192E+00    0.135E+00
DAV:   3    -0.139425713440E+03    0.18414E-03   -0.99279E-03  3424   0.794E-01    0.254E-01
DAV:   4    -0.139425834432E+03   -0.12099E-03   -0.16538E-03  3120   0.234E-01    0.941E-02
DAV:   5    -0.139425839743E+03   -0.53111E-05   -0.17478E-04  3504   0.809E-02    0.473E-02
DAV:   6    -0.139425844931E+03   -0.51878E-05   -0.30802E-05  3152   0.348E-02    0.130E-02
DAV:   7    -0.139425845930E+03   -0.99944E-06   -0.15731E-06  1704   0.104E-02
   1 F= -.13942585E+03 E0= -.13942585E+03  d E =-.104637E-13
